# Inelastic neutron scattering: K2Rb2AgHgAs6S18, polymorph S37

The nominal charges in K2Rb2AgHgAs6S18 are K +1, Rb +1, Ag +1, Hg +1, As +5 and S -2.

Inelastic neutron scattering of polymorph S37: peaks of a powder's coherent one-phonon spectrum at 20 K, from the learned potential's phonons, averaged over Q from 2 to 10 1/Å
A peak is a bin, 0.81 meV wide, that stands over three combined standard errors above the dip between it and any higher one. The search starts after the first bin that lies wholly above 0.1 THz, and at most the ten highest are listed.
| Energy (meV) | THz | S (fm² per meV and atom) | Standard error of S over ten batches of directions |
| --- | --- | --- | --- |
| 2.8 | 0.69 | 0.3611 | ±0.0044 |
| 15.0 | 3.63 | 0.0572 | ±0.0007 |
| 21.5 | 5.20 | 0.0203 | ±0.0003 |
| 25.5 | 6.18 | 0.0177 | ±0.0002 |
| 28.0 | 6.76 | 0.0145 | ±0.0003 |
| 41.8 | 10.10 | 0.0090 | ±0.0002 |
| 45.0 | 10.88 | 0.0181 | ±0.0003 |
| 51.5 | 12.45 | 0.0059 | ±0.0002 |
| 54.7 | 13.24 | 0.0058 | ±0.0001 |
| 60.4 | 14.61 | 0.0075 | ±0.0002 |

Limits and warnings
The bars cover the sampling alone. Incoherent scattering, absorption, scattering by several phonons and the modes' widths are left out, as is which Q and E an instrument can reach.
In S37 41% of the rms force at 300 K isn't harmonic, so its values at that temperature and above are rough.
For Ag in S37 44% of the rms force isn't harmonic at 100 K, so that element's motion is rough from there.
No separate long-range electric term is added to the phonons, so the splitting of longitudinal from transverse optical modes is missing at Γ and rough near it.
Neutrons are strongly absorbed by natural Hg, and that absorption is left out.

Wall time and hardware
The phonons, the pair distributions and the neutron spectra together, in the learned potential, for S37 (60 atoms in the cell): 64 s on one H100 and 20 CPU cores, both shared with up to five other calculations.
